# Phonons of TiCl4 in DFT: NaTi3Al3Br4Cl18

Calculated with VASP (r²SCAN+rVV10) and phonopy.

## The displacements

| Run | Atom | Displacement (Å) | Energy above the undisplaced cell (meV) | Restoring force over displacement (eV/Å²) | Electronic steps |
| --- | --- | --- | --- | --- | --- |
| 1 | Cl 1 | 0.0200 −0.0000 0.0000 | 1.26 | 6.108 | 12 |
| 2 | Cl 1 | −0.0002 0.0000 0.0200 | 1.34 | 7.072 | 12 |
| 3 | Cl 1 | −0.0095 −0.0176 −0.0000 | 1.34 | 5.601 | 12 |
| 4 | Cl 25 | 0.0200 −0.0000 0.0000 | 1.79 | 7.664 | 12 |
| 5 | Cl 25 | −0.0002 0.0000 0.0200 | 0.84 | 3.964 | 12 |
| 6 | Cl 25 | −0.0095 −0.0176 −0.0000 | 2.39 | 11.846 | 12 |
| 7 | Ti 49 | −0.0095 −0.0176 −0.0000 | 3.33 | 16.764 | 12 |
| 8 | Ti 49 | −0.0002 0.0000 0.0200 | 2.97 | 14.210 | 12 |
| 9 | Cl 1 | −0.0200 0.0000 −0.0000 | 1.46 | 6.184 | 12 |
| 10 | Cl 1 | 0.0002 0.0000 −0.0200 | 1.68 | 6.765 | 12 |
| 11 | Cl 1 | 0.0095 0.0176 0.0000 | 1.12 | 5.406 | 12 |
| 12 | Cl 25 | −0.0200 0.0000 −0.0000 | 1.49 | 7.486 | 12 |
| 13 | Cl 25 | 0.0002 0.0000 −0.0200 | 1.03 | 4.087 | 12 |
| 14 | Cl 25 | 0.0095 0.0176 0.0000 | 2.77 | 12.643 | 12 |
| 15 | Ti 49 | 0.0095 0.0176 0.0000 | 3.49 | 16.022 | 12 |
| 16 | Ti 49 | 0.0002 0.0000 −0.0200 | 2.97 | 14.223 | 12 |

## The run that the report quotes

```
DAV:   6    -0.567162952588E+03    0.86045E-03   -0.41563E-03  1080   0.530E-01    0.216E-01
DAV:   7    -0.567163040088E+03   -0.87500E-04   -0.20991E-03  1096   0.221E-01    0.638E-02
DAV:   8    -0.567163036601E+03    0.34863E-05   -0.36403E-04  1064   0.810E-02    0.453E-02
DAV:   9    -0.567163042791E+03   -0.61901E-05   -0.60289E-05  1064   0.496E-02    0.210E-02
DAV:  10    -0.567163039194E+03    0.35978E-05   -0.92463E-06   656   0.241E-02    0.927E-03
DAV:  11    -0.567163033029E+03    0.61648E-05   -0.41682E-06   520   0.155E-02    0.280E-03
DAV:  12    -0.567163031577E+03    0.14518E-05   -0.25780E-06   464   0.136E-02
   1 F= -.56716303E+03 E0= -.56716303E+03  d E =-.144686E-28
```

```
  FREE ENERGIE OF THE ION-ELECTRON SYSTEM (eV)
  ---------------------------------------------------
  free  energy   TOTEN  =      -567.16303158 eV

  energy  without entropy=     -567.16303158  energy(sigma->0) =     -567.16303158
 POSITION                                       TOTAL-FORCE (eV/Angst)
 -----------------------------------------------------------------------------------
      1.29618     -9.89675      2.54566        -0.026659     -0.015221      0.027102
      1.24757     -9.89675      8.47909         0.003429      0.000975      0.007343
      1.29618     -2.78085      2.54566         0.005083      0.003364      0.008274
      1.24757     -2.78085      8.47909         0.003531      0.003722      0.011279
      7.07268     -6.33880      2.54602         0.003902      0.004620      0.011294
      7.02408     -6.33880      8.47945         0.002383      0.004158      0.012404
     -1.32048     -9.89675      0.42106         0.003969     -0.016528     -0.008892
     -1.36909     -9.89675      6.35448        -0.006883     -0.001271     -0.006584
     -1.32048     -2.78085      0.42106        -0.002131      0.002813     -0.010581
     -1.36909     -2.78085      6.35448        -0.002784      0.003675     -0.011206
      4.45602     -6.33880      0.42141        -0.005114      0.005396     -0.011176
      4.40742     -6.33880      6.35484        -0.002948      0.003903     -0.011934
      4.43172     -0.77710      3.38813        -0.020190     -0.025944     -0.011738
      4.38311     -0.77710      9.32156        -0.006389     -0.004838     -0.012115
     -1.34479     -4.33505      3.38777        -0.002419     -0.002385     -0.010750
     -1.39339     -4.33505      9.32120        -0.002859     -0.001749     -0.008139
      4.43172     -7.89300      3.38813        -0.002529     -0.000985     -0.009515
      4.38311     -7.89300      9.32156        -0.003162     -0.001390     -0.009453
      7.04838     -0.77710      5.51273         0.001922     -0.005112      0.011811
      6.99977     -0.77710     11.44616        -0.032809     -0.018272      0.043765
      1.27187     -4.33505      5.51237         0.003312     -0.002304      0.008745
      1.22327     -4.33505     11.44580         0.004716     -0.002916      0.009032
      7.04838     -7.89300      5.51273         0.002804     -0.001592      0.009844
      6.99977     -7.89300     11.44616         0.002972     -0.000890      0.008859
      4.34818     -2.56810      0.60499        -0.149833     -0.160653     -0.084335
      4.29957     -2.56810      6.53842        -0.007901     -0.005805      0.003524
     -1.42833     -6.12605      0.60463        -0.003114     -0.001275      0.005755
     -1.47693     -6.12605      6.53806        -0.005051     -0.003011      0.004970
      4.34818     -9.68400      0.60499        -0.003412     -0.000961      0.005998
      4.29957     -9.68400      6.53842        -0.004724     -0.002505      0.005581
      7.18053     -2.56810      2.36244         0.035735     -0.058813      0.018458
      7.13192     -2.56810      8.29587         0.006015     -0.004324     -0.004358
      1.40402     -6.12605      2.36208         0.003167     -0.001059     -0.006273
      1.35541     -6.12605      8.29551         0.005210     -0.003015     -0.004808
     -4.37248     -9.68400      2.36172         0.005581     -0.003316     -0.004643
     -4.42109     -9.68400      8.29515         0.004998     -0.002887     -0.005396
      1.37972     -8.10575      5.32879         0.004139      0.006230     -0.000692
      1.33111     -8.10575     11.26222         0.005880      0.005659     -0.005976
      1.37972     -0.98985      5.32879         0.005139      0.002782     -0.005573
      1.33111     -0.98985     11.26222         0.008977      0.005625     -0.002873
      7.15622     -4.54780      5.32915         0.005514      0.003885     -0.005476
      7.10762     -4.54780     11.26258         0.007336      0.005776     -0.003871
     -1.45263     -8.10575      3.57135        -0.010410      0.005048      0.005103
     -1.50124     -8.10575      9.50478        -0.008924      0.006926      0.001912
     10.10038     -0.98985      3.57207        -0.004715      0.001815      0.005074
     10.05178     -0.98985      9.50549        -0.002965      0.001324      0.006748
      4.32388     -4.54780      3.57171        -0.010712      0.007126      0.003071
      4.27527     -4.54780      9.50514        -0.007948      0.006414      0.004499
      5.75484     -1.17920      1.48372         0.161588      0.285645      0.027149
      5.71575     -1.16161      7.41714         0.003432     -0.002380      0.000119
     -0.01215     -4.71956      1.48336        -0.002739     -0.015100      0.001504
     -0.06076     -4.71956      7.41678        -0.000124     -0.011697     -0.000543
      5.76435     -8.27751      1.48372        -0.002508     -0.014930      0.000101
      5.71575     -8.27751      7.41714        -0.000270     -0.011551     -0.000737
     -0.03646     -9.51224      4.45007         0.040137      0.015396     -0.034380
     -0.08506     -9.51224     10.38350         0.005523     -0.003348      0.022433
     -0.03646     -2.39634      4.45007        -0.002742      0.009941      0.004506
     -0.08506     -2.39634     10.38350        -0.007791      0.007260     -0.005055
      5.74005     -5.95429      4.45043         0.003774     -0.000364      0.003883
      5.69144     -5.95429     10.38386         0.002594     -0.001087     -0.003067
 -----------------------------------------------------------------------------------
    total drift:                                0.000224      0.001127     -0.000403
```

## Frequencies at the wave vectors that the supercell holds, in THz

(0.000, −0.333, 0.333): 1.20 1.41 1.42 1.79 2.45 2.68 2.78 2.89 3.04 3.52 3.66 3.75 4.46 4.65 4.97 5.15 5.38 5.70 5.93 6.38 6.60 6.94 8.84 9.42 9.77 10.19 12.93 12.97 13.44 14.10

(0.500, −0.333, 0.333): 1.56 1.56 2.01 2.01 2.59 2.59 3.27 3.27 3.52 3.52 3.91 3.91 4.30 4.30 4.96 4.96 5.18 5.18 6.54 6.54 6.75 6.75 9.02 9.02 10.24 10.24 13.03 13.03 13.48 13.48

(0.500, 0.000, 0.000): 1.66 1.66 1.80 1.80 2.68 2.68 3.14 3.14 3.39 3.39 3.82 3.82 4.42 4.42 4.94 4.94 5.36 5.36 6.56 6.56 6.75 6.75 9.06 9.06 10.62 10.62 13.00 13.00 13.45 13.45

Further known sources of error: the phonons' missing dipole–dipole term.
